# More states and competing phases in DFT: Ba5Mg4Br18

DFT here is VASP in r²SCAN+rVV10.

MgBr2, as DFT relaxed it:
P-3m1; a 3.825, b 3.825, c 6.273, α 90.0, β 90.0, γ 120.0
Mg 1a 0.000 0.000 0.000
Br 2d 0.333 0.667 0.239
Mg has 6 Br at 2.67 Å.

The relaxation of MgBr2 on the coarser k-mesh, printed by the script:
step  energy/eV  volume/Å³  force/(eV/Å)  pressure/GPa  cycles
   1  -35.29118     83.759        0.0008        -0.662       9
   2  -35.29744      82.09        0.0075        -0.438       7
   3  -35.29924     77.807        0.0164         0.276       9
   4  -35.30176     79.782        0.0007        -0.032       9
   5  -35.30188     79.479        0.0012         0.013       7

VASP's OSZICAR for MgBr2, on the final 7×7×4 k-mesh:
       N       E                     dE             d eps       ncg     rms          rms(c)
DAV:   1    -0.353129995439E+02   -0.35313E+02   -0.69893E-01  1824   0.260E+00    0.374E-01
DAV:   2    -0.353052838221E+02    0.77157E-02   -0.25569E-02  2496   0.482E-01    0.185E-01
DAV:   3    -0.353037919182E+02    0.14919E-02   -0.96862E-03  2192   0.238E-01    0.730E-02
DAV:   4    -0.353038008765E+02   -0.89583E-05   -0.43559E-04  2336   0.749E-02    0.227E-02
DAV:   5    -0.353037928579E+02    0.80186E-05   -0.75857E-05  2400   0.282E-02    0.502E-03
DAV:   6    -0.353037932843E+02   -0.42644E-06   -0.30646E-06  2224   0.547E-03
   1 F= -.35303793E+02 E0= -.35303793E+02  d E =-.729099E-13

Mg, as DFT relaxed it:
P63/mmc; a 3.157, b 3.157, c 5.185, α 90.0, β 90.0, γ 120.0
Mg 2c 0.333 0.667 0.250
Mg has 12 neighbours at 3.16–3.17 Å.

The relaxation of Mg on the coarser k-mesh, printed by the script:
step  energy/eV  volume/Å³  force/(eV/Å)  pressure/GPa  cycles
   1   -8.07623     45.533             0        -0.713       6
   2   -8.07769     44.628             0         0.083       7
   3    -8.0735       44.6             0         0.174       7
   4   -8.07992     44.745             0        -0.017       5

VASP's OSZICAR for Mg, on the final 12×12×7 k-mesh:
       N       E                     dE             d eps       ncg     rms          rms(c)
DAV:   1    -0.805869934593E+01   -0.80587E+01   -0.30608E-01  2512   0.135E+00    0.142E-01
DAV:   2    -0.805888281820E+01   -0.18347E-03   -0.26116E-03  3984   0.187E-01    0.895E-02
DAV:   3    -0.805872564069E+01    0.15718E-03   -0.10487E-04  2864   0.361E-02    0.578E-03
DAV:   4    -0.805872790381E+01   -0.22631E-05   -0.11086E-06  4272   0.436E-03    0.326E-03
DAV:   5    -0.805873359192E+01   -0.56881E-05   -0.17015E-07  2752   0.104E-03    0.135E-04
DAV:   6    -0.805873367584E+01   -0.83927E-07   -0.14926E-09  2064   0.152E-04
   1 F= -.80587337E+01 E0= -.80569904E+01  d E =-.348665E-02

Ba2MgBr6, as DFT relaxed it:
P21/c; a 6.949, b 8.225, c 12.098, α 90.0, β 123.5, γ 90.0
Ba 4e 0.785 0.104 0.243
Mg 2d 0.500 0.000 0.500
Br 4e 0.339 0.519 0.747
Br 4e 0.711 0.794 0.048
Br 4e 0.133 0.833 0.454
Ba has 8 Br at 3.24–3.42 Å; Mg has 6 Br at 2.62–2.72 Å.

The relaxation of Ba2MgBr6 on the coarser k-mesh, printed by the script:
step   energy/eV  volume/Å³  force/(eV/Å)  pressure/GPa  cycles
   1  -315.07578    594.546        0.0285        -0.609      10
   2  -315.11076    582.728        0.0285        -0.195       9
   3  -315.11913    575.693        0.0053         0.031      10
   4  -315.11945    576.547        0.0012          0.01      13

VASP's OSZICAR for Ba2MgBr6, on the final 4×3×3 k-mesh:
       N       E                     dE             d eps       ncg     rms          rms(c)
DAV:   1    -0.315139567893E+03   -0.31514E+03   -0.37585E+00  2712   0.848E+00    0.134E+00
DAV:   2    -0.315138813292E+03    0.75460E-03   -0.26535E-01  3960   0.270E+00    0.990E-01
DAV:   3    -0.315127949326E+03    0.10864E-01   -0.18742E-01  3304   0.120E+00    0.487E-01
DAV:   4    -0.315121260044E+03    0.66893E-02   -0.40526E-02  3240   0.770E-01    0.173E-01
DAV:   5    -0.315121796634E+03   -0.53659E-03   -0.18528E-03  3384   0.178E-01    0.118E-01
DAV:   6    -0.315121474818E+03    0.32182E-03   -0.11405E-03  3336   0.921E-02    0.253E-02
DAV:   7    -0.315121500934E+03   -0.26116E-04   -0.27271E-04  3520   0.502E-02    0.170E-02
DAV:   8    -0.315121498898E+03    0.20354E-05   -0.17166E-05  2576   0.158E-02
   1 F= -.31512150E+03 E0= -.31512150E+03  d E =-.173092E-24
